# A search for the easiest hydrolysis for S1: GdTlSnS4

Its self-consistent runs, the preliminary ones and those for corrections included. Energies and band edges depend on the cutoff and k-points, and different programs and functionals share no zero
| Program | Functional | Cutoff (eV) | Cell | Å³/atom | k-points | Energy (eV) | Pressure (GPa) | Largest force (eV/Å) |
| --- | --- | --- | --- | --- | --- | --- | --- | --- |
| VASP | r2scan+rvv10 (spin) | 500 | Sn1S2 | 24.405 | 12 | −41.48978 |  | 0.0023 |
| VASP | r2scan+rvv10 | 600 | Sn1S2 | 23.222 | 12 | −41.50571 | −0.036 | 0.0010 |
| VASP | r2scan+rvv10 | 600 | Sn1S2 | 23.222 | 40 | −41.52366 | −0.042 | 0.0206 |
| VASP | r2scan+rvv10 (spin) | 500 | Gd1Tl1S2 | 26.816 | 8 | −115.31315 |  | 0.0099 |
| VASP | r2scan+rvv10 (spin) | 600 | Gd1Tl1S2 | 26.364 | 8 | −115.31267 | 0.009 | 0.0003 |
| VASP | r2scan+rvv10 (spin) | 500 | Gd2Tl2S4 | 26.364 | 13 | −230.63573 |  | 0.0075 |
| VASP | r2scan+rvv10 (spin) | 500 | Gd1Tl1S2 | 26.364 | 10 | −115.31484 |  | 0.0019 |
| VASP | r2scan+rvv10 (spin) | 500 | Gd1Tl1S2 | 26.364 | 8 | −115.31919 |  | 0.0108 |
| VASP | r2scan+rvv10 (spin) | 500 | Gd2Tl2S4 | 26.364 | 5 | −230.63756 |  | 0.0075 |
| VASP | r2scan+rvv10 (spin) | 500 | Gd1Tl1S2 | 26.364 | 10 | −115.31837 |  | 0.0066 |
| VASP | r2scan+rvv10 (spin) | 500 | Gd2Tl2S4 | 26.364 | 21 | −230.63597 |  | 0.0062 |
| VASP | r2scan+rvv10 (spin) | 500 | Gd1Tl1S2 | 26.364 | 20 | −115.31458 |  | 0.0015 |
| VASP | r2scan+rvv10 (spin) | 600 | Gd1Tl1S2 | 26.364 | 32 | −115.33182 | −0.057 | 0.0052 |
| VASP | r2scan+rvv10 | 600 | O1H2 | 650.000 | 1 | −15.06425 | −0.002 | 0.0013 |
| VASP | r2scan+rvv10 | 600 | O1H2 | 650.000 | 1 | −15.06427 | −0.002 | 0.0012 |
| VASP | r2scan+rvv10 | 600 | S1H2 | 650.000 | 1 | −14.82476 | −0.001 | 0.0001 |
| VASP | r2scan+rvv10 | 600 | S1H2 | 650.000 | 1 | −14.82476 | −0.001 | 0.0002 |
| VASP | r2scan+rvv10 (spin) | 500 | Gd2S1O2 | 17.161 | 12 | −117.27811 |  | 0.0342 |
| VASP | r2scan+rvv10 (spin) | 600 | Gd2S1O2 | 16.973 | 9 | −117.29474 | 0.182 | 0.0055 |
| VASP | r2scan+rvv10 (spin) | 500 | Gd2S1O2 | 16.973 | 12 | −117.29298 |  | 0.0116 |
| VASP | r2scan+rvv10 (spin) | 500 | Gd2S1O2 | 16.973 | 12 | −117.28255 |  | 0.0050 |
| VASP | r2scan+rvv10 (spin) | 500 | Gd4S2O4 | 16.973 | 13 | −234.58802 |  | 0.0130 |
| VASP | r2scan+rvv10 (spin) | 500 | Gd2S1O2 | 16.973 | 14 | −117.28177 |  | 0.0051 |
| VASP | r2scan+rvv10 (spin) | 500 | Gd4S2O4 | 16.973 | 7 | −234.57309 |  | 0.0064 |
| VASP | r2scan+rvv10 (spin) | 500 | Gd4S2O4 | 16.973 | 13 | −234.58100 |  | 0.0102 |
| VASP | r2scan+rvv10 (spin) | 500 | Gd4S2O4 | 16.973 | 16 | −234.57485 |  | 0.0160 |
| VASP | r2scan+rvv10 (spin) | 600 | Gd2S1O2 | 16.973 | 38 | −117.31065 | −0.018 | 0.0072 |
| VASP | r2scan+rvv10 (spin) | 500 | Tl8Sn4S12 | 26.980 | 5 | −624.44091 |  | 0.1107 |
| VASP | r2scan+rvv10 | 600 | Tl8Sn4S12 | 26.089 | 4 | −624.52398 | 0.062 | 0.0196 |
| VASP | r2scan+rvv10 | 600 | Tl8Sn4S12 | 26.089 | 15 | −624.54278 | 0.093 | 0.0226 |
| VASP | r2scan+rvv10 (spin) | 500 | Tl4Sn4S10 | 26.769 | 6 | −395.08834 |  | 0.0662 |
| VASP | r2scan+rvv10 | 600 | Tl4Sn4S10 | 25.999 | 4 | −395.17117 | 0.018 | 0.0097 |
| VASP | r2scan+rvv10 | 600 | Tl4Sn4S10 | 25.999 | 16 | −395.15770 | 0.082 | 0.0252 |
